# A pull to the peak of the stress for S1: Ca2Sn5I2O6

Its self-consistent runs, the preliminary ones and those for corrections included. Energies and band edges depend on the cutoff and k-points, and different programs and functionals share no zero. A gap that is reported also takes in k-points off these meshes
| Program | Functional | Cutoff (eV) | Cell | Å³/atom | k-points | Energy (eV) | Band edges on its mesh (eV) | Pressure (GPa) | Largest force (eV/Å) |
| --- | --- | --- | --- | --- | --- | --- | --- | --- | --- |
| Our DFT code | r2scan+rvv10 | 500 | Ca4Sn10O12I4 | 23.397 | 10 | −104594.60013 | 6.1295 8.0680 | 0.000 | 0.0010 |
| Our DFT code | r2scan+rvv10 | 500 | Ca4Sn10O12I4 | 23.397 | 31 | −104594.60090 | 6.1194 8.0681 | −0.001 | 0.0025 |
| Our DFT code | r2scan+rvv10 | 500 | Ca4Sn10O12I4 | 23.499 | 19 | −104594.59104 | 6.0885 8.0506 | −0.106 | 0.0016 |
| Our DFT code | r2scan+rvv10 | 500 | Ca4Sn10O12I4 | 23.735 | 19 | −104594.58655 | 5.9792 7.9640 | −0.288 | 0.0016 |
| Our DFT code | r2scan+rvv10 | 500 | Ca4Sn10O12I4 | 23.735 | 19 | −104594.58439 | 5.9543 7.9467 | −0.322 | 0.0025 |
| Our DFT code | r2scan+rvv10 | 500 | Ca4Sn10O12I4 | 23.498 | 19 | −104594.58182 | 6.0733 8.0569 | −0.261 | 0.0011 |
| Our DFT code | r2scan+rvv10 | 500 | Ca4Sn10O12I4 | 23.498 | 19 | −104594.58447 | 6.0720 8.0350 | −0.108 | 0.0019 |
| Our DFT code | r2scan+rvv10 | 500 | Ca4Sn10O12I4 | 23.498 | 19 | −104594.58920 | 6.0891 8.0496 | −0.110 | 0.0021 |
| Our DFT code | r2scan+rvv10 | 500 | Ca4Sn10O12I4 | 23.551 | 19 | −104594.59189 | 6.0676 8.0331 | −0.139 | 0.0014 |
| Our DFT code | r2scan+rvv10 | 500 | Ca4Sn10O12I4 | 24.003 | 19 | −104594.45978 | 5.8983 7.9129 | −0.544 | 0.0011 |
| Our DFT code | r2scan+rvv10 | 500 | Ca4Sn10O12I4 | 23.992 | 19 | −104594.46027 | 5.9008 7.9164 | −0.530 | 0.0005 |
| Our DFT code | r2scan+rvv10 | 500 | Ca4Sn10O12I4 | 24.555 | 19 | −104594.06999 | 5.6865 7.7170 | −0.961 | 0.0009 |
| Our DFT code | r2scan+rvv10 | 500 | Ca4Sn10O12I4 | 24.541 | 19 | −104594.07065 | 5.6922 7.7274 | −0.972 | 0.0011 |
| Our DFT code | r2scan+rvv10 | 500 | Ca4Sn10O12I4 | 25.062 | 19 | −104593.49201 | 5.4952 7.5484 | −1.269 | 0.0021 |
| Our DFT code | r2scan+rvv10 | 500 | Ca4Sn10O12I4 | 25.076 | 19 | −104593.49453 | 5.4837 7.5501 | −1.281 | 0.0015 |
| Our DFT code | r2scan+rvv10 | 500 | Ca4Sn10O12I4 | 25.584 | 19 | −104592.81654 | 5.2877 7.3622 | −1.378 | 0.0087 |
| Our DFT code | r2scan+rvv10 | 500 | Ca4Sn10O12I4 | 25.624 | 19 | −104592.82756 | 5.2618 7.3527 | −1.351 | 0.0074 |
| Our DFT code | r2scan+rvv10 | 500 | Ca4Sn10O12I4 | 25.648 | 19 | −104592.82807 | 5.2502 7.3432 | −1.337 | 0.0072 |
| Our DFT code | r2scan+rvv10 | 500 | Ca4Sn10O12I4 | 26.190 | 19 | −104592.21352 | 5.0140 7.1085 | −1.111 | 0.0086 |
| Our DFT code | r2scan+rvv10 | 500 | Ca4Sn10O12I4 | 26.347 | 19 | −104592.23137 | 4.9293 7.0283 | −1.076 | 0.0040 |
| Our DFT code | r2scan+rvv10 | 500 | Ca4Sn10O12I4 | 26.299 | 19 | −104592.23253 | 4.9419 7.0455 | −1.063 | 0.0061 |
| Our DFT code | r2scan+rvv10 | 500 | Ca4Sn10O12I4 | 25.365 | 19 | −104593.16391 | 5.3668 7.4478 | −1.350 | 0.0086 |
| Our DFT code | r2scan+rvv10 | 500 | Ca4Sn10O12I4 | 25.922 | 19 | −104592.50673 | 5.1331 7.2302 | −1.245 | 0.0074 |
| Our DFT code | r2scan+rvv10 | 500 | Ca4Sn10O12I4 | 25.995 | 19 | −104592.51028 | 5.0981 7.1991 | −1.234 | 0.0057 |
| Our DFT code | r2scan+rvv10 | 500 | Ca4Sn10O12I4 | 25.221 | 19 | −104593.33118 | 5.4238 7.4996 | −1.332 | 0.0100 |
